# A shear to the peak of the stress for S46: FrMnCl3

Its self-consistent runs, the preliminary ones and those for corrections included. Energies and band edges depend on the cutoff and k-points, and different programs and functionals share no zero. A gap that is reported also takes in k-points off these meshes
| Program | Functional | Cutoff (eV) | Cell | Å³/atom | k-points | Energy (eV) | Band edges on its mesh (eV) | Pressure (GPa) | Largest force (eV/Å) |
| --- | --- | --- | --- | --- | --- | --- | --- | --- | --- |
| Our DFT code | r2scan+rvv10 (spin) | 500 | Fr4Mn4Cl12 | 28.669 | 10 | −87529.05196 | 4.7713 8.2784 | −0.316 | 0.1495 |
| Our DFT code | r2scan+rvv10 (spin) | 500 | Fr4Mn4Cl12 | 28.342 | 10 | −87529.09012 | 4.8934 8.3800 | −0.000 | 0.0007 |
| Our DFT code | r2scan+rvv10 (spin) | 500 | Fr4Mn4Cl12 | 28.342 | 38 | −87529.09020 | 4.8963 8.3585 | −0.000 | 0.0007 |
| Our DFT code | r2scan+rvv10 (spin) | 500 | Fr4Mn4Cl12 | 28.342 | 19 | −87529.08555 | 4.9069 8.3625 | 0.031 | 0.0002 |
| Our DFT code | r2scan+rvv10 (spin) | 500 | Fr4Mn4Cl12 | 28.625 | 19 | −87529.08139 | 4.8027 8.2752 | −0.167 | 0.0005 |
| Our DFT code | r2scan+rvv10 (spin) | 500 | Fr4Mn4Cl12 | 28.625 | 19 | −87529.07949 | 4.7966 8.2654 | −0.150 | 0.0005 |
| Our DFT code | r2scan+rvv10 (spin) | 500 | Fr4Mn4Cl12 | 28.625 | 19 | −87529.08192 | 4.8026 8.2781 | −0.172 | 0.0010 |
| Our DFT code | r2scan+rvv10 (spin) | 500 | Fr4Mn4Cl12 | 28.342 | 19 | −87529.08248 | 4.9099 8.3575 | 0.041 | 0.0003 |
| Our DFT code | r2scan+rvv10 (spin) | 500 | Fr4Mn4Cl12 | 28.342 | 19 | −87529.08514 | 4.9132 8.3687 | 0.023 | 0.0006 |
| Our DFT code | r2scan+rvv10 (spin) | 500 | Fr4Mn4Cl12 | 28.375 | 19 | −87529.08616 | 4.8959 8.3566 | −0.001 | 0.0002 |
| Our DFT code | r2scan+rvv10 (spin) | 500 | Fr4Mn4Cl12 | 28.475 | 19 | −87529.02733 | 4.8981 8.2871 | 0.035 | 0.0016 |
| Our DFT code | r2scan+rvv10 (spin) | 500 | Fr4Mn4Cl12 | 28.526 | 19 | −87529.02765 | 4.8770 8.2722 | 0.002 | 0.0024 |
| Our DFT code | r2scan+rvv10 (spin) | 500 | Fr4Mn4Cl12 | 28.726 | 19 | −87528.85260 | 4.8544 8.1623 | 0.076 | 0.0004 |
| Our DFT code | r2scan+rvv10 (spin) | 500 | Fr4Mn4Cl12 | 28.848 | 19 | −87528.85433 | 4.8074 8.1300 | −0.005 | 0.0005 |
| Our DFT code | r2scan+rvv10 (spin) | 500 | Fr4Mn4Cl12 | 28.839 | 19 | −87528.85435 | 4.8122 8.1338 | 0.000 | 0.0019 |
| Our DFT code | r2scan+rvv10 (spin) | 500 | Fr4Mn4Cl12 | 29.151 | 19 | −87528.59797 | 4.7589 8.0059 | 0.071 | 0.0002 |
| Our DFT code | r2scan+rvv10 (spin) | 500 | Fr4Mn4Cl12 | 29.261 | 19 | −87528.60053 | 4.7175 7.9846 | 0.009 | 0.0020 |
| Our DFT code | r2scan+rvv10 (spin) | 500 | Fr4Mn4Cl12 | 29.283 | 19 | −87528.60002 | 4.7100 7.9826 | −0.002 | 0.0017 |
| Our DFT code | r2scan+rvv10 (spin) | 500 | Fr4Mn4Cl12 | 29.724 | 19 | −87528.32350 | 4.6000 7.8428 | 0.033 | 0.0003 |
| Our DFT code | r2scan+rvv10 (spin) | 500 | Fr4Mn4Cl12 | 29.805 | 19 | −87528.33261 | 4.5659 7.8522 | −0.013 | 0.0004 |
| Our DFT code | r2scan+rvv10 (spin) | 500 | Fr4Mn4Cl12 | 29.795 | 19 | −87528.33257 | 4.5668 7.8641 | −0.007 | 0.0006 |
| Our DFT code | r2scan+rvv10 (spin) | 500 | Fr4Mn4Cl12 | 29.784 | 19 | −87528.33257 | 4.5694 7.8667 | −0.003 | 0.0020 |
| Our DFT code | r2scan+rvv10 (spin) | 500 | Fr4Mn4Cl12 | 29.061 | 19 | −87528.73454 | 4.7601 8.0563 | −0.009 | 0.0006 |
| Our DFT code | r2scan+rvv10 (spin) | 500 | Fr4Mn4Cl12 | 29.046 | 19 | −87528.73484 | 4.7655 8.0584 | −0.000 | 0.0009 |
| Our DFT code | r2scan+rvv10 (spin) | 500 | Fr4Mn4Cl12 | 29.535 | 19 | −87528.46123 | 4.6417 7.9236 | 0.008 | 0.0012 |
| Our DFT code | r2scan+rvv10 (spin) | 500 | Fr4Mn4Cl12 | 29.546 | 19 | −87528.46116 | 4.6375 7.9194 | 0.003 | 0.0018 |
| Our DFT code | r2scan+rvv10 (spin) | 500 | Fr4Mn4Cl12 | 29.165 | 19 | −87528.66879 | 4.7388 8.0207 | 0.001 | 0.0021 |
| Our DFT code | r2scan+rvv10 (spin) | 500 | Fr4Mn4Cl12 | 29.415 | 19 | −87528.52994 | 4.6747 7.9507 | 0.001 | 0.0004 |
